# A search for the first reaction for S9: VCo5F20

Its self-consistent runs, the preliminary ones and those for corrections included. Energies and band edges depend on the cutoff and k-points, and different programs and functionals share no zero
| Program | Functional | Cutoff (eV) | Cell | Å³/atom | k-points | Energy (eV) | Pressure (GPa) | Largest force (eV/Å) |
| --- | --- | --- | --- | --- | --- | --- | --- | --- |
| VASP | r2scan+rvv10 (spin) | 500 | Co2F6 | 10.287 | 13 | −61.10685 |  | 0.7741 |
| VASP | r2scan+rvv10 (spin) | 600 | Co2F6 | 11.210 | 16 | −61.63579 | 0.142 | 0.0008 |
| VASP | r2scan+rvv10 | 500 | Co2F6 | 11.210 | 24 | −61.06264 |  | 0.6143 |
| VASP | r2scan+rvv10 (spin) | 500 | Co2F6 | 11.210 | 24 | −61.56813 |  | 0.0113 |
| VASP | r2scan+rvv10 (spin) | 500 | Co2F6 | 11.210 | 24 | −61.91946 |  | 0.1611 |
| VASP | r2scan+rvv10 (spin) | 500 | Co4F12 | 11.210 | 36 | −123.59545 |  | 0.3190 |
| VASP | r2scan+rvv10 (spin) | 500 | Co2F6 | 11.210 | 28 | −61.56784 |  | 0.0105 |
| VASP | r2scan+rvv10 (spin) | 500 | Co4F12 | 11.210 | 12 | −123.51004 |  | 0.1701 |
| VASP | r2scan+rvv10 (spin) | 500 | Co4F12 | 11.210 | 36 | −123.82181 |  | 0.6483 |
| VASP | r2scan+rvv10 (spin) | 500 | Co4F12 | 11.210 | 31 | −123.52219 |  | 0.2029 |
| VASP | r2scan+rvv10 (spin) | 600 | Co4F12 | 11.358 | 12 | −124.18836 | −0.048 | 0.0091 |
| VASP | r2scan+rvv10 (spin) | 500 | V8F40 | 13.393 | 5 | −380.37592 |  | 0.5050 |
| VASP | r2scan+rvv10 | 600 | V8F40 | 12.939 | 4 | −380.45086 | −0.016 | 0.0165 |
| VASP | r2scan+rvv10 | 600 | V8F40 | 12.939 | 15 | −380.45245 | −0.009 | 0.0163 |
| VASP | r2scan+rvv10 (spin) | 500 | Al10O16 | 9.125 | 8 | −240.58110 |  | 0.3450 |
| VASP | r2scan+rvv10 (spin) | 600 | Al10O16 | 9.067 | 8 | −240.60409 | 0.070 | 0.0062 |
| VASP | r2scan+rvv10 | 500 | Al10O16 | 9.067 | 10 | −240.20854 |  | 0.4591 |
| VASP | r2scan+rvv10 (spin) | 500 | Al10O16 | 9.067 | 10 | −240.61187 |  | 0.0062 |
| VASP | r2scan+rvv10 (spin) | 500 | Al10O16 | 9.067 | 10 | −240.59540 |  | 0.0713 |
| VASP | r2scan+rvv10 (spin) | 500 | Al10O16 | 9.067 | 18 | −240.59589 |  | 0.0715 |
| VASP | r2scan+rvv10 (spin) | 600 | Al10O16 | 9.067 | 24 | −240.60616 | 0.078 | 0.0064 |
| VASP | r2scan+rvv10 (spin) | 500 | Al4O6 | 8.514 | 13 | −95.09788 |  | 0.0292 |
| VASP | r2scan+rvv10 | 600 | Al4O6 | 8.441 | 10 | −95.10422 | 0.030 | 0.0027 |
| VASP | r2scan+rvv10 | 600 | Al4O6 | 8.441 | 32 | −95.10554 | 0.064 | 0.0028 |
| VASP | r2scan+rvv10 (spin) | 500 | Al4O6 | 9.364 | 20 | −94.79500 |  | 0.0631 |
| VASP | r2scan+rvv10 | 600 | Al4O6 | 9.300 | 13 | −94.79479 | 0.026 | 0.0050 |
| VASP | r2scan+rvv10 | 600 | Al4O6 | 9.300 | 69 | −94.79678 | 0.013 | 0.0050 |
| VASP | r2scan+rvv10 (spin) | 500 | Al16O24 | 8.998 | 8 | −379.15759 |  | 0.0680 |
| VASP | r2scan+rvv10 | 600 | Al16O24 | 8.921 | 6 | −379.18509 | −0.020 | 0.0148 |
| VASP | r2scan+rvv10 | 600 | Al16O24 | 8.921 | 18 | −379.18873 | 0.034 | 0.0150 |
| VASP | r2scan+rvv10 (spin) | 500 | Al2F6 | 10.828 | 13 | −61.48663 |  | 0.0070 |
| VASP | r2scan+rvv10 | 600 | Al2F6 | 10.349 | 10 | −61.48807 | 0.080 | 0.0012 |
| VASP | r2scan+rvv10 | 600 | Al2F6 | 10.349 | 40 | −61.48835 | 0.126 | 0.0000 |
| VASP | r2scan+rvv10 (spin) | 500 | Co4O6 | 8.434 | 13 | −103.94395 |  | 0.3146 |
| VASP | r2scan+rvv10 | 600 | Co4O6 | 8.364 | 10 | −104.12758 | 0.120 | 0.0287 |
| VASP | r2scan+rvv10 (spin) | 500 | Co4O6 | 9.544 | 24 | −101.66626 |  | 0.4113 |
| VASP | r2scan+rvv10 (spin) | 500 | Co4O6 | 9.544 | 24 | −101.30504 |  | 1.1556 |
| VASP | r2scan+rvv10 | 500 | Co4O6 | 8.364 | 13 | −103.95457 |  | 0.0337 |
| VASP | r2scan+rvv10 (spin) | 500 | Co4O6 | 9.544 | 24 | −101.03200 |  | 0.8556 |
| VASP | r2scan+rvv10 | 600 | Co4O6 | 8.364 | 40 | −104.12736 | 0.109 | 0.0286 |
| VASP | r2scan+rvv10 (spin) | 500 | V4O4F12 | 14.246 | 10 | −177.25611 |  | 1.1562 |
| VASP | r2scan+rvv10 | 600 | V4O4F12 | 12.814 | 7 | −177.52377 | 0.176 | 0.0380 |
| VASP | r2scan+rvv10 | 600 | V4O4F12 | 12.886 | 7 | −177.52507 | −0.062 | 0.0176 |
| VASP | r2scan+rvv10 | 600 | V4O4F12 | 12.886 | 32 | −177.52500 | −0.077 | 0.0193 |
| VASP | r2scan+rvv10 (spin) | 500 | V4O6F8 | 12.567 | 11 | −170.67625 |  | 0.1139 |
| VASP | r2scan+rvv10 | 600 | V4O6F8 | 11.830 | 6 | −170.78409 | 0.059 | 0.0086 |
| VASP | r2scan+rvv10 | 600 | V4O6F8 | 11.830 | 36 | −170.78328 | 0.064 | 0.0087 |
